# A search for the easiest hydrolysis for S1: Ba5VSe4N2

Its self-consistent runs, the preliminary ones and those for corrections included. Energies and band edges depend on the cutoff and k-points, and different programs and functionals share no zero
| Program | Functional | Cutoff (eV) | Cell | Å³/atom | k-points | Energy (eV) | Pressure (GPa) | Largest force (eV/Å) |
| --- | --- | --- | --- | --- | --- | --- | --- | --- |
| VASP | r2scan+rvv10 (spin) | 500 | Ba1Se1 | 36.534 | 8 | −46.29501 |  | 0.0000 |
| VASP | r2scan+rvv10 | 600 | Ba1Se1 | 36.180 | 8 | −46.29848 | −0.009 | 0.0000 |
| VASP | r2scan+rvv10 | 600 | Ba1Se1 | 36.180 | 20 | −46.30319 | −0.024 | 0.0000 |
| VASP | r2scan+rvv10 (spin) | 500 | V1N1 | 8.549 | 32 | −27.64671 |  | 0.0000 |
| VASP | r2scan+rvv10 | 600 | V1N1 | 8.445 | 96 | −27.66914 | −0.159 | 0.0000 |
| VASP | r2scan+rvv10 (spin) | 500 | V1N1 | 8.445 | 192 | −27.64930 |  | 0.0000 |
| VASP | r2scan+rvv10 | 500 | V1N1 | 8.445 | 192 | −27.64930 |  | 0.0000 |
| VASP | r2scan+rvv10 (spin) | 500 | V2N2 | 8.445 | 256 | −55.29806 |  | 0.0007 |
| VASP | r2scan+rvv10 (spin) | 500 | V2N2 | 8.445 | 96 | −55.29824 |  | 0.0000 |
| VASP | r2scan+rvv10 (spin) | 500 | V2N2 | 8.445 | 228 | −55.29691 |  | 0.0009 |
| VASP | r2scan+rvv10 | 600 | V1N1 | 8.445 | 462 | −27.66888 | −0.023 | 0.0000 |
| VASP | r2scan+rvv10 (spin) | 500 | Ba8V4N12 | 18.738 | 7 | −422.29680 |  | 0.2731 |
| VASP | r2scan+rvv10 | 600 | Ba8V4N12 | 18.215 | 6 | −422.48759 | 0.034 | 0.0255 |
| VASP | r2scan+rvv10 | 600 | Ba8V4N12 | 18.215 | 15 | −422.50160 | 0.044 | 0.0200 |
| VASP | r2scan+rvv10 (spin) | 500 | V1N1 | 8.681 | 20 | −27.23704 |  | 0.0000 |
| VASP | r2scan+rvv10 (spin) | 600 | V1N1 | 8.552 | 47 | −27.27027 | 0.491 | 0.0000 |
| VASP | r2scan+rvv10 (spin) | 600 | V1N1 | 8.553 | 47 | −27.27023 | 0.419 | 0.0000 |
| VASP | r2scan+rvv10 | 500 | V1N1 | 8.552 | 84 | −27.24618 |  | 0.0000 |
| VASP | r2scan+rvv10 (spin) | 500 | V1N1 | 8.552 | 84 | −27.24618 |  | 0.0000 |
| VASP | r2scan+rvv10 (spin) | 500 | V1N1 | 8.552 | 84 | −27.24218 |  | 0.0000 |
| VASP | r2scan+rvv10 (spin) | 500 | V2N2 | 8.552 | 144 | −54.69642 |  | 0.0000 |
| VASP | r2scan+rvv10 (spin) | 500 | V1N1 | 8.552 | 104 | −27.24408 |  | 0.0000 |
| VASP | r2scan+rvv10 (spin) | 500 | V2N2 | 8.552 | 144 | −54.69268 |  | 0.0000 |
| VASP | r2scan+rvv10 (spin) | 600 | V2N2 | 8.845 | 32 | −54.79830 | 0.096 | 0.0000 |
| VASP | r2scan+rvv10 (spin) | 600 | V2N2 | 8.845 | 275 | −54.79464 | 0.439 | 0.0000 |
| VASP | r2scan+rvv10 | 600 | O1H2 | 650.000 | 1 | −15.06425 | −0.002 | 0.0013 |
| VASP | r2scan+rvv10 | 600 | O1H2 | 650.000 | 1 | −15.06426 | −0.002 | 0.0012 |
| VASP | r2scan+rvv10 | 600 | Se1H2 | 650.000 | 1 | −20.67330 | −0.001 | 0.0004 |
| VASP | r2scan+rvv10 (spin) | 500 | Ba8H16O16 | 12.642 | 6 | −444.67482 |  | 0.2156 |
| VASP | r2scan+rvv10 | 600 | Ba8H16O16 | 12.150 | 5 | −444.95020 | 0.035 | 0.0345 |
| VASP | r2scan+rvv10 | 600 | Ba8H16O16 | 12.150 | 20 | −444.95209 | −0.049 | 0.0332 |
